# Searches of neighbouring compositions: Al5Bi2Cl21

DFT here is VASP in r²SCAN+rVV10. “The potential” is a learned interatomic potential.

Al2BiCl9, as DFT relaxed it:
P-1; a 7.250, b 9.824, c 10.428, α 75.0, β 70.3, γ 81.4
Al 2i 0.728 0.395 0.339
Al 2i 0.847 0.061 0.800
Bi 2i 0.404 0.812 0.856
Cl 2i 0.930 0.327 0.450
Cl 2i 0.385 0.394 0.684
Cl 2i 0.659 0.630 0.894
Cl 2i 0.218 0.730 0.157
Cl 2i 0.671 0.026 0.681
Cl 2i 0.755 0.921 0.004
Cl 2i 0.867 0.361 0.122
Cl 2i 0.852 0.972 0.312
Cl 2i 0.495 0.246 0.402
Al has 4 Cl at 2.09–2.24 Å; Bi has 4 Cl at 2.43–2.89 Å.

The relaxation of Al2BiCl9 on the coarser k-mesh, printed by the script:
step   energy/eV  volume/Å³  force/(eV/Å)  pressure/GPa  cycles
   1  -284.17823    670.701        0.3779         0.677      13
   2  -284.17322    684.204         0.378         0.441      12
   3  -284.20573    673.816        0.0285          0.07      10

VASP's OSZICAR for Al2BiCl9, on the final 4×3×3 k-mesh:
       N       E                     dE             d eps       ncg     rms          rms(c)
DAV:   1    -0.284205857987E+03   -0.28421E+03   -0.39268E+00  4512   0.961E+00    0.385E+00
DAV:   2    -0.284222118215E+03   -0.16260E-01   -0.35734E-01  7512   0.341E+00    0.318E+00
DAV:   3    -0.284218301245E+03    0.38170E-02   -0.32837E-02  6528   0.806E-01    0.769E-01
DAV:   4    -0.284219849273E+03   -0.15480E-02   -0.14887E-02  6040   0.396E-01    0.370E-01
DAV:   5    -0.284219827119E+03    0.22154E-04   -0.11140E-03  6536   0.157E-01    0.361E-01
DAV:   6    -0.284219804032E+03    0.23088E-04   -0.46072E-05  5424   0.313E-02    0.317E-01
DAV:   7    -0.284219845233E+03   -0.41202E-04   -0.15515E-03  5180   0.118E-01    0.322E-01
DAV:   8    -0.284219752493E+03    0.92740E-04   -0.41618E-04  6184   0.855E-02    0.191E-01
DAV:   9    -0.284219733972E+03    0.18521E-04   -0.39468E-05  5260   0.206E-02    0.152E-01
DAV:  10    -0.284219715747E+03    0.18225E-04   -0.43496E-06  2888   0.134E-02    0.108E-01
DAV:  11    -0.284219673656E+03    0.42091E-04   -0.18274E-04  5408   0.616E-02    0.111E-01
DAV:  12    -0.284219688048E+03   -0.14392E-04   -0.97681E-05  5400   0.362E-02    0.607E-02
DAV:  13    -0.284219691982E+03   -0.39345E-05   -0.76061E-06  3128   0.131E-02
   1 F= -.28421969E+03 E0= -.28421969E+03  d E =-.438362-102

Al3BiCl12, as DFT relaxed it:
P-1; a 5.957, b 11.118, c 12.074, α 78.0, β 84.8, γ 80.5
Al 2i 0.539 0.958 0.267
Al 2i 0.999 0.115 0.220
Al 2i 0.083 0.568 0.866
Bi 2i 0.649 0.609 0.359
Cl 2i 0.568 0.446 0.238
Cl 2i 0.299 0.175 0.578
Cl 2i 0.658 0.121 0.329
Cl 2i 0.809 0.017 0.632
Cl 2i 0.088 0.286 0.280
Cl 2i 0.770 0.399 0.535
Cl 2i 0.014 0.591 0.207
Cl 2i 0.834 0.260 0.071
Cl 2i 0.121 0.046 0.845
Cl 2i 0.346 0.089 0.116
Cl 2i 0.546 0.212 0.800
Cl 2i 0.251 0.431 0.018
Al has 6 Cl at 2.31–2.35 Å; Bi has 6 Cl at 2.66–2.84 Å.

The relaxation of Al3BiCl12 on the coarser k-mesh, printed by the script:
step   energy/eV  volume/Å³  force/(eV/Å)  pressure/GPa  cycles
   1  -346.85505    763.893        0.2161         0.918      14
   2  -346.85413    779.252        0.2117         0.525      10
   3  -346.89303     769.95        0.0394         0.118      11

VASP's OSZICAR for Al3BiCl12, on the final 4×2×2 k-mesh:
       N       E                     dE             d eps       ncg     rms          rms(c)
DAV:   1    -0.346914564161E+03   -0.34691E+03   -0.60010E+00  4016   0.101E+01    0.450E+00
DAV:   2    -0.346925923652E+03   -0.11359E-01   -0.44768E-01  5776   0.315E+00    0.342E+00
DAV:   3    -0.346919892621E+03    0.60310E-02   -0.68283E-02  4536   0.968E-01    0.732E-01
DAV:   4    -0.346921046416E+03   -0.11538E-02   -0.23705E-02  5384   0.469E-01    0.532E-01
DAV:   5    -0.346920891886E+03    0.15453E-03   -0.15077E-03  4976   0.125E-01    0.558E-01
DAV:   6    -0.346920931535E+03   -0.39649E-04   -0.73223E-05  4864   0.369E-02    0.610E-01
DAV:   7    -0.346920407488E+03    0.52405E-03   -0.77815E-04  4584   0.934E-02    0.220E-01
DAV:   8    -0.346920307139E+03    0.10035E-03   -0.78560E-04  4944   0.702E-02    0.269E-01
DAV:   9    -0.346920300443E+03    0.66964E-05   -0.71186E-05  4544   0.285E-02
   1 F= -.34692030E+03 E0= -.34692030E+03  d E =-.149859E-95

Al4BiCl15, as DFT relaxed it:
P1; a 8.056, b 10.101, c 12.797, α 88.9, β 78.1, γ 69.8
Al 0.971 0.150 0.110
Al 0.642 0.476 0.111
Al 0.561 0.741 0.300
Al 0.231 0.069 0.300
Al 0.145 0.335 0.489
Al 0.822 0.663 0.488
Al 0.764 0.910 0.683
Al 0.396 0.529 0.917
Bi 0.402 0.266 0.712
Bi 0.045 0.876 0.890
Cl 0.449 0.990 0.694
Cl 0.391 0.760 0.907
Cl 0.277 0.067 0.115
Cl 0.156 0.102 0.485
Cl 0.515 0.738 0.485
Cl 0.639 0.708 0.114
Cl 0.084 0.605 0.921
Cl 0.949 0.386 0.113
Cl 0.867 0.669 0.303
Cl 0.764 0.682 0.674
Cl 0.059 0.346 0.674
Cl 0.232 0.300 0.305
Cl 0.661 0.241 0.120
Cl 0.541 0.976 0.293
Cl 0.450 0.272 0.498
Cl 0.400 0.300 0.926
Cl 0.701 0.921 0.869
Cl 0.820 0.893 0.498
Cl 0.251 0.833 0.308
Cl 0.132 0.569 0.478
Cl 0.074 0.835 0.674
Cl 0.957 0.923 0.104
Cl 0.338 0.548 0.103
Cl 0.463 0.512 0.731
Cl 0.838 0.428 0.486
Cl 0.761 0.141 0.679
Cl 0.700 0.464 0.925
Cl 0.559 0.511 0.295
Cl 0.925 0.143 0.296
Cl 0.048 0.144 0.924
Al has 6 Cl at 2.29–2.36 Å; Bi has 6 Cl at 2.67–2.76 Å.

The relaxation of Al4BiCl15 on the coarser k-mesh, printed by the script:
step   energy/eV  volume/Å³  force/(eV/Å)  pressure/GPa  cycles
   1  -409.21355    948.268        0.1751         0.879      14
   2  -409.21051    967.335        0.1756         0.521      10
   3   -409.2506    954.766        0.0211         0.104      10

VASP's OSZICAR for Al4BiCl15, on the final 3×3×2 k-mesh:
       N       E                     dE             d eps       ncg     rms          rms(c)
DAV:   1    -0.409248134271E+03   -0.40925E+03   -0.75523E+00  4264   0.102E+01    0.517E+00
DAV:   2    -0.409257721592E+03   -0.95873E-02   -0.53118E-01  5488   0.273E+00    0.386E+00
DAV:   3    -0.409248672954E+03    0.90486E-02   -0.94520E-02  4888   0.110E+00    0.103E+00
DAV:   4    -0.409250871481E+03   -0.21985E-02   -0.40919E-02  5176   0.535E-01    0.603E-01
DAV:   5    -0.409250560966E+03    0.31051E-03   -0.29301E-03  5032   0.171E-01    0.608E-01
DAV:   6    -0.409250509733E+03    0.51233E-04   -0.13260E-04  5032   0.389E-02    0.599E-01
DAV:   7    -0.409249682130E+03    0.82760E-03   -0.67428E-04  4120   0.681E-02    0.226E-01
DAV:   8    -0.409249588079E+03    0.94051E-04   -0.72688E-04  5408   0.741E-02    0.221E-01
DAV:   9    -0.409249587736E+03    0.34339E-06   -0.89118E-05  4328   0.240E-02
   1 F= -.40924959E+03 E0= -.40924959E+03  d E =-.153797E-29

Al3Bi2Cl15, as DFT relaxed it:
P-1; a 10.170, b 10.834, c 11.010, α 117.6, β 107.4, γ 90.1
Al 2i 0.806 0.401 0.162
Al 2i 0.597 0.008 0.400
Al 2i 0.993 0.839 0.992
Bi 2i 0.766 0.744 0.167
Bi 2i 0.575 0.336 0.356
Cl 2i 0.135 0.362 0.656
Cl 2i 0.041 0.076 0.171
Cl 2i 0.836 0.342 0.348
Cl 2i 0.340 0.395 0.448
Cl 2i 0.367 0.022 0.398
Cl 2i 0.829 0.997 0.414
Cl 2i 0.768 0.469 0.985
Cl 2i 0.668 0.257 0.557
Cl 2i 0.432 0.605 0.869
Cl 2i 0.959 0.605 0.812
Cl 2i 0.968 0.217 0.821
Cl 2i 0.465 0.232 0.750
Cl 2i 0.549 0.042 0.200
Cl 2i 0.245 0.181 0.048
Cl 2i 0.772 0.167 0.988
Al has 6 Cl at 2.30–2.39 Å; Bi has 6 Cl at 2.64–2.83 Å.

The relaxation of Al3Bi2Cl15 on the coarser k-mesh, printed by the script:
step   energy/eV  volume/Å³  force/(eV/Å)  pressure/GPa  cycles
   1  -506.23662   1004.246        0.3146         0.925      10
   2  -506.23676   1024.428        0.3111         0.646      10
   3  -506.30389    1013.29        0.0528         0.107      12
   4  -506.30624   1011.795        0.0114         0.084      10

VASP's OSZICAR for Al3Bi2Cl15, on the final 3×3×3 k-mesh:
       N       E                     dE             d eps       ncg     rms          rms(c)
DAV:   1    -0.506337558939E+03   -0.50634E+03   -0.69177E+00  6536   0.103E+01    0.439E+00
DAV:   2    -0.506318551176E+03    0.19008E-01   -0.71056E-01  8784   0.321E+00    0.368E+00
DAV:   3    -0.506305789240E+03    0.12762E-01   -0.13985E-01  8504   0.115E+00    0.128E+00
DAV:   4    -0.506307190673E+03   -0.14014E-02   -0.41482E-02  8224   0.652E-01    0.769E-01
DAV:   5    -0.506306841810E+03    0.34886E-03   -0.31778E-03  8512   0.161E-01    0.474E-01
DAV:   6    -0.506306538145E+03    0.30367E-03   -0.59475E-04  8032   0.882E-02    0.244E-01
DAV:   7    -0.506306468626E+03    0.69519E-04   -0.66530E-04  6296   0.557E-02    0.798E-02
DAV:   8    -0.506306468488E+03    0.13800E-06   -0.84594E-05  7576   0.422E-02
   1 F= -.50630647E+03 E0= -.50630647E+03  d E =-.734635E-23

The lowest states of the two searches for Al3BiCl12, in the potential:
group  atoms  Å³/atom  meV/atom
P-1       32    23.87       0.0
P-1       32    23.88       0.0
P-1       32    24.05       2.6
P-1       32    24.12       3.7
P-1       32    24.11       3.7
P-1       32    24.30       4.4
P-1       32    24.11       4.6
P-1       32    24.05       4.7
P-1       32    23.92       4.7
P-1       32    24.06       4.7
P-1       32    24.44       4.8
P1        16    23.92       4.9

The lowest of them:
P-1; a 5.930, b 11.079, c 12.071, α 78.0, β 84.9, γ 80.5
Al 2i 0.539 0.960 0.268
Al 2i 0.997 0.117 0.220
Al 2i 0.082 0.566 0.866
Bi 2i 0.648 0.610 0.359
Cl 2i 0.569 0.449 0.238
Cl 2i 0.300 0.172 0.578
Cl 2i 0.657 0.124 0.328
Cl 2i 0.810 0.015 0.632
Cl 2i 0.088 0.288 0.280
Cl 2i 0.767 0.399 0.538
Cl 2i 0.014 0.593 0.206
Cl 2i 0.833 0.261 0.072
Cl 2i 0.123 0.045 0.843
Cl 2i 0.344 0.088 0.118
Cl 2i 0.546 0.212 0.798
Cl 2i 0.251 0.431 0.019
Al has 6 Cl at 2.29–2.35 Å; Bi has 6 Cl at 2.63–2.87 Å.

The lowest states of the two searches for Al2BiCl9, in the potential:
group  atoms  Å³/atom  meV/atom
P-1       24    27.95       0.0
P-1       24    27.94       0.0
P-1       24    28.32       2.4
P1        24    28.21       3.9
P-1       24    28.49       6.3
P-1       24    27.08       6.5
P-1       24    27.07       6.5
P-1       24    27.29       6.5
P-1       24    27.48       6.7
P-1       24    24.28       7.0
P1        24    28.33       8.1
P-1       24    28.32       8.3

The lowest of them:
P-1; a 7.216, b 9.821, c 10.419, α 75.1, β 70.4, γ 81.6
Al 2i 0.729 0.396 0.337
Al 2i 0.848 0.060 0.801
Bi 2i 0.406 0.811 0.855
Cl 2i 0.933 0.329 0.446
Cl 2i 0.388 0.394 0.683
Cl 2i 0.657 0.630 0.892
Cl 2i 0.224 0.732 0.155
Cl 2i 0.672 0.025 0.682
Cl 2i 0.759 0.919 0.001
Cl 2i 0.864 0.363 0.120
Cl 2i 0.851 0.968 0.313
Cl 2i 0.499 0.244 0.401
Al has 4 Cl at 2.08–2.23 Å; Bi has 4 Cl at 2.40–2.87 Å.

The lowest states of the two searches for Al4BiCl15, in the potential:
group  atoms  Å³/atom  meV/atom
P1        40    23.71       0.0
P-1       40    23.80       0.2
P-1       40    23.80       0.2
P-1       40    23.92       0.4
P-1       40    23.92       0.4
P-1       40    23.94       0.6
P-1       40    23.94       0.6
C2/m      40    24.01       0.6
P1        40    23.80       0.7
P1        40    23.80       0.7
C2        40    23.84       0.7
P-1       40    23.88       0.9

The lowest of them:
P1; a 8.049, b 10.086, c 12.760, α 88.8, β 78.1, γ 69.6
Al 0.972 0.151 0.110
Al 0.643 0.477 0.111
Al 0.560 0.741 0.300
Al 0.231 0.070 0.300
Al 0.144 0.335 0.490
Al 0.821 0.663 0.487
Al 0.765 0.908 0.683
Al 0.398 0.528 0.918
Bi 0.403 0.265 0.712
Bi 0.045 0.875 0.890
Cl 0.449 0.990 0.695
Cl 0.390 0.760 0.906
Cl 0.277 0.068 0.115
Cl 0.156 0.102 0.485
Cl 0.515 0.739 0.485
Cl 0.639 0.709 0.114
Cl 0.085 0.607 0.922
Cl 0.949 0.387 0.113
Cl 0.866 0.670 0.303
Cl 0.762 0.682 0.673
Cl 0.059 0.345 0.673
Cl 0.232 0.299 0.305
Cl 0.662 0.243 0.120
Cl 0.540 0.976 0.293
Cl 0.448 0.272 0.499
Cl 0.401 0.301 0.926
Cl 0.702 0.918 0.868
Cl 0.819 0.892 0.498
Cl 0.251 0.834 0.307
Cl 0.130 0.568 0.478
Cl 0.072 0.833 0.674
Cl 0.958 0.924 0.103
Cl 0.340 0.549 0.103
Cl 0.464 0.510 0.732
Cl 0.837 0.429 0.486
Cl 0.759 0.140 0.678
Cl 0.701 0.464 0.926
Cl 0.559 0.512 0.295
Cl 0.926 0.143 0.295
Cl 0.049 0.144 0.925
Al has 6 Cl at 2.28–2.35 Å; Bi has 6 Cl at 2.64–2.77 Å.

The lowest states of the two searches for AlBiCl6, in the potential:
group  atoms  Å³/atom  meV/atom
P-1       16    27.40       0.0
P-1       16    27.40       0.0
P-1       16    27.81       1.8
P-1       16    27.19       7.6
P-1       16    27.19       7.6
P-1       16    28.02       8.7
P-1       16    28.80      10.6
P1        64    27.63      11.6
P-1       16    28.62      13.4
P1        32    27.28      14.9
P-1       16    29.61      16.6
P1        16    28.67      19.1

The lowest of them:
P-1; a 7.214, b 7.227, c 9.151, α 103.9, β 103.0, γ 99.8
Al 2i 0.733 0.320 0.160
Bi 2i 0.519 0.197 0.707
Cl 2i 0.704 0.461 0.640
Cl 2i 0.426 0.244 0.051
Cl 2i 0.825 0.154 0.312
Cl 2i 0.863 0.264 0.967
Cl 2i 0.819 0.627 0.290
Cl 2i 0.702 0.935 0.591
Al has 4 Cl at 2.12–2.16 Å; Bi has 3 Cl at 2.42–2.68 Å.

The lowest states of the two searches for Al3Bi2Cl15, in the potential:
group  atoms  Å³/atom  meV/atom
P-1       40    25.11       0.0
P-1       40    25.11       0.0
C2        40    25.40       0.0
C2        40    25.41       0.0
P-1       40    25.40       0.7
P-1       40    25.52       0.8
P-1       40    25.52       0.8
P-1       40    25.50       1.2
P-1       40    25.52       1.2
P-1       40    25.61       1.6
P1        40    25.65       1.7
P1        40    25.62       1.7

The lowest of them:
P-1; a 10.116, b 10.789, c 10.988, α 62.8, β 72.4, γ 89.8
Al 2i 0.198 0.603 0.156
Al 2i 0.404 0.997 0.397
Al 2i 0.008 0.161 0.992
Bi 2i 0.236 0.257 0.166
Bi 2i 0.424 0.666 0.355
Cl 2i 0.863 0.633 0.661
Cl 2i 0.962 0.926 0.170
Cl 2i 0.169 0.664 0.343
Cl 2i 0.661 0.597 0.454
Cl 2i 0.633 0.978 0.397
Cl 2i 0.171 0.010 0.414
Cl 2i 0.232 0.530 0.983
Cl 2i 0.331 0.747 0.552
Cl 2i 0.567 0.393 0.873
Cl 2i 0.038 0.392 0.813
Cl 2i 0.029 0.781 0.822
Cl 2i 0.535 0.765 0.746
Cl 2i 0.449 0.963 0.199
Cl 2i 0.754 0.818 0.051
Cl 2i 0.228 0.834 0.984
Al has 6 Cl at 2.28–2.41 Å; Bi has 6 Cl at 2.58–2.88 Å.

The lowest states of the two searches for Al5Bi3Cl24, in the potential:
group  atoms  Å³/atom  meV/atom
P-1       64    24.65       0.0
P1        64    25.14       0.1
P1        64    25.18       0.1
P-1       64    25.26       0.5
P-1       64    25.25       0.5
P1        64    25.14       0.8
P-1       64    25.28       1.4
P-1       64    25.32       1.8
P1        64    25.23       2.4
P1        64    25.22       2.5
P1        64    25.24       2.9
P-1       64    25.22       2.9

The lowest of them:
P-1; a 6.882, b 11.728, c 20.308, α 77.6, β 80.3, γ 86.5
Al 2i 0.637 0.619 0.459
Al 2i 0.869 0.641 0.295
Al 2i 0.187 0.108 0.289
Al 2i 0.141 0.882 0.211
Al 2i 0.352 0.890 0.047
Bi 2i 0.362 0.137 0.447
Bi 2i 0.706 0.371 0.027
Bi 2i 0.878 0.372 0.216
Cl 2i 0.109 0.517 0.244
Cl 2i 0.134 0.741 0.311
Cl 2i 0.872 0.784 0.197
Cl 2i 0.637 0.748 0.356
Cl 2i 0.457 0.206 0.306
Cl 2i 0.630 0.544 0.266
Cl 2i 0.397 0.736 0.512
Cl 2i 0.884 0.711 0.488
Cl 2i 0.185 0.981 0.393
Cl 2i 0.871 0.513 0.399
Cl 2i 0.430 0.482 0.092
Cl 2i 0.682 0.002 0.431
Cl 2i 0.635 0.979 0.056
Cl 2i 0.375 0.520 0.441
Cl 2i 0.143 0.008 0.107
Cl 2i 0.937 0.502 0.093
Cl 2i 0.086 0.805 0.029
Cl 2i 0.933 0.009 0.265
Cl 2i 0.394 0.981 0.236
Cl 2i 0.715 0.227 0.141
Cl 2i 0.366 0.770 0.153
Cl 2i 0.968 0.231 0.340
Cl 2i 0.192 0.242 0.185
Cl 2i 0.436 0.244 0.006
Al has 6 Cl at 2.26–2.38 Å; Bi has 6 Cl at 2.56–2.92 Å.
